# Powder patterns and thermal motion: V2Fe5Te2S8, polymorph S693

DFT here is VASP in r²SCAN+rVV10.

The nominal charges in V2Fe5Te2S8 are V +5, Fe +2, Te -2 and S -2.

Conventional cell of polymorph S693 at 300 K, from DFT's static cell and the learned potential's expansion by zero-point and thermal motion together
| Space group | a (Å) | b | c | α (°) | β | γ |
| --- | --- | --- | --- | --- | --- | --- |
| P1 | 3.502 | 6.134 | 28.929 | 92.9 | 90.2 | 90.1 |

Its highest X-ray peaks from 2θ = 3.1° to 70°, simulated for a wavelength of 1.5406 Å and lines 0.12° wide, each given by the reflection that adds the most at its top
| h k l | d (Å) | 2θ (°) | Peak's height (highest = 100) |
| --- | --- | --- | --- |
| 0 0 3 | 9.631 | 9.18 | 40 |
| 1 0 1 | 3.475 | 25.61 | 43 |
| 0 0 9 | 3.210 | 27.77 | 50 |
| 0 2 0 | 3.063 | 29.13 | 48 |
| 0 2 1 | 3.030 | 29.46 | 100 |
| 1 3 −1 | 1.764 | 51.77 | 54 |

Mean square displacements in S693 at 300 K, in the learned potential (Å²)
| S | V | Fe | Te |
| --- | --- | --- | --- |
| 0.0084 | 0.0123 | 0.0116 | 0.0329 |

Limits and warnings
Texture, absorption, anomalous scattering and diffuse scattering are left out.
The peaks' angles have no error bar, since the learned potential's relaxed structure is too far from DFT's for their lines to be compared.
The neutron pattern is the nuclei's alone, with no magnetic lines.
For these phonons DFT's structure of S693 was relaxed afresh in the learned potential, which changed it by −1.0% in volume and up to 1.01 Å in an atom's place. Only the thermal motion and expansion come from the result, which can differ from the search's structure too.
With the force constants interpolated between the supercell's own wave vectors, S693 has imaginary modes down to 1.57i THz, which are left out of any sum that meets them. At q = (−1/4, 1/4, 0) in the conventional cell's reciprocal axes, interpolation gives 1.44i THz, and a supercell that holds that wave vector gives 1.86i THz. So the structure may distort when cold, and values that hang on the lowest modes are unsure.
In S693 44% of the rms force at 600 K isn't harmonic, so its values at that temperature and above are rough.
No separate long-range electric term is added to the phonons, so the splitting of longitudinal from transverse optical modes is missing at Γ and rough near it.
Fluorescence from Fe would raise the background at this wavelength (copper Kα₁).


Relaxed in the learned potential, S693 has the same structure as S604 and S651, with no atom over 0.01 Å from its counterpart. So
  the thermal motion and expansion here are that one structure's, and can't tell those polymorphs apart.